# Phonons of Te in DFT: V2Fe5Te2S8

Calculated with VASP (r²SCAN+rVV10) and phonopy.

## The displacements

| Run | Atom | Displacement (Å) | Energy above the undisplaced cell (meV) | Restoring force over displacement (eV/Å²) | Electronic steps |
| --- | --- | --- | --- | --- | --- |
| 1 | Te 1 | 0.0083 0.0144 −0.0110 | 0.98 | 3.457 | 8 |
| 2 | Te 1 | 0.0167 0.0000 0.0110 | 0.68 | 4.783 | 11 |
| 3 | Te 1 | 0.0083 −0.0144 −0.0110 | 0.42 | 4.937 | 9 |
| 4 | Te 1 | −0.0083 −0.0144 0.0110 | 0.38 | 3.422 | 8 |
| 5 | Te 1 | −0.0167 0.0000 −0.0110 | 1.16 | 4.575 | 9 |
| 6 | Te 1 | −0.0083 0.0144 0.0110 | 1.49 | 4.721 | 11 |

## The run that the report quotes

```
DAV:   3    -0.908831588125E+03    0.37187E-02   -0.62581E-02  2840   0.552E-01    0.208E+00
DAV:   4    -0.908833415174E+03   -0.18270E-02   -0.93112E-03  2584   0.207E-01    0.256E-01
DAV:   5    -0.908833301728E+03    0.11345E-03   -0.57037E-04  2608   0.496E-02    0.173E-01
DAV:   6    -0.908833223779E+03    0.77949E-04   -0.39438E-04  2456   0.411E-02    0.637E-02
DAV:   7    -0.908833247444E+03   -0.23665E-04   -0.10427E-04  2600   0.189E-02    0.292E-02
DAV:   8    -0.908833245994E+03    0.14494E-05   -0.55715E-06  2288   0.499E-03    0.254E-02
DAV:   9    -0.908833246993E+03   -0.99821E-06   -0.35341E-07  1224   0.149E-03
   1 F= -.90883325E+03 E0= -.90883325E+03  d E =-.137295E-14
```

```
  FREE ENERGIE OF THE ION-ELECTRON SYSTEM (eV)
  ---------------------------------------------------
  free  energy   TOTEN  =      -908.83324699 eV

  energy  without entropy=     -908.83324699  energy(sigma->0) =     -908.83324699
 POSITION                                       TOTAL-FORCE (eV/Angst)
 -----------------------------------------------------------------------------------
      8.38546      1.01249     -6.94722        -0.015909      0.044877      0.059326
     12.86213      1.02693     -6.93617         0.017006     -0.029532     -0.000697
     12.86213     -6.74134     -0.99088         0.014942     -0.029138      0.000320
      3.89211      1.02693     -0.99088         0.014262     -0.030680      0.000798
      6.13462      4.91106     -6.93617         0.019446     -0.032060      0.001089
      6.13462     -2.85721     -0.99088         0.014661     -0.029759      0.001506
     10.61963     -2.85721     -0.99088         0.015137     -0.028673     -0.000355
      6.13462     -2.85721     -6.93617         0.012949     -0.030544      0.001397
      8.37712      1.02693     -0.99088         0.014465     -0.028693     -0.000485
     12.86213      1.02693     -0.99088         0.016373     -0.030259     -0.000310
     10.61963     -2.85721     -6.93617         0.017845     -0.033642      0.001585
     10.61963      4.91106     -0.99088         0.015340     -0.030342     -0.000753
     10.15581     -0.00000    -10.89969        -0.023110      0.004380     -0.010950
      5.67080     -0.00000      0.99088        -0.032096      0.002366     -0.000417
     10.15581     -0.00000      0.99088        -0.032916      0.001885     -0.000405
      5.67080     -0.00000     -4.95440        -0.034789     -0.000115     -0.002636
     12.39831     -3.88413      0.99088        -0.035142      0.000783      0.000991
      7.91331     -3.88413     -4.95440        -0.032580      0.002926     -0.000571
     12.39831     -3.88413     -4.95440        -0.033318      0.001895     -0.000650
     12.39831      3.88413      0.99088        -0.033240     -0.000699     -0.003150
     10.15581     -0.00000     -4.95440        -0.013314     -0.013860      0.003072
     14.64082     -0.00000     -4.95440        -0.036563      0.002699     -0.002018
      7.91330      3.88413     -4.95440        -0.034829     -0.002124     -0.003745
     12.39831      3.88413     -4.95440        -0.031868      0.002112      0.001171
      6.13462     -4.91106     -2.97264         0.021847      0.028545     -0.002830
     10.61963     -4.91106     -2.97264         0.017959      0.027308      0.000585
     10.61963      2.85721      2.97264         0.017480      0.028396     -0.000767
      6.13462      2.85721     -2.97264         0.019895      0.030658     -0.002041
      3.89211     -1.02693     -2.97264         0.019281      0.029247     -0.000013
      8.37712     -1.02693     -2.97264         0.015152      0.027010      0.000834
     12.86213     -1.02693     -2.97264         0.018407      0.029275      0.002404
      8.37712     -1.02693     -8.91793         0.019154     -0.029309     -0.039868
     10.61963      2.85721     -2.97264         0.017381      0.030213      0.000761
     15.10464      2.85721     -2.97264         0.017704      0.030192     -0.002365
      8.37712      6.74134     -2.97264         0.016179      0.026548     -0.000141
      8.37712     -1.02693      2.97264         0.016809      0.028114     -0.000668
 -----------------------------------------------------------------------------------
    total drift:                               -0.000023     -0.000117     -0.000036
```

## Frequencies at the wave vectors that the supercell holds, in THz

(0.333, −0.167, 0.333): 1.05 1.27 1.48 2.31 2.41 2.80 3.94 4.10 4.33

(0.500, 0.500, 0.000): 1.26 1.39 1.55 2.13 2.66 2.74 3.92 4.12 4.42

(0.333, 0.333, 0.333): 1.41 1.56 1.70 2.33 2.44 2.71 3.90 4.04 4.28

Further known sources of error: the form of the fit or interpolation.
